# Thermal expansion and heat capacity: Na4MnSiPt2Pb4CSeF36, polymorph S518

The nominal charges in Na4MnSiPt2Pb4CSeF36 are Na +1, Mn +4, Si +4, Pt +4, Pb +2, C +4, Se +4 and F -1.

Thermal expansion and heat capacity of polymorph S518, from harmonic phonons in the learned potential
| At 300 K | Value | Error bar | The bar covers |
| --- | --- | --- | --- |
| Volume expansion, first order (10⁻⁶/K) | 84.4 | ±2.9 | supercell, mesh and strain; the two theories |
| Volume expansion, quasi-harmonic over volume (10⁻⁶/K) | 85.9 | ±5.2 | the two theories; the fit's range |
| Grüneisen parameter, αBV/Cv | 0.77 | ±0.01 | supercell, mesh and strain; the two theories |
| Cp (J/(K mol of atoms)) | 20.75 | ±0.09 | supercell, mesh and strain; the expansion's bar |
| Vibrational entropy (J/(K mol of atoms)) | 27.72 | ±0.02 | supercell, mesh and strain |
| Static bulk modulus (GPa) | 21.1 | ±0.2 | supercell, mesh and strain |
| Bulk modulus, quasi-harmonic over volume (GPa) | 19.7 | ±0.6 | the fit's range |
| Cp (J/(g K)) | 0.478 | ±0.002 | supercell, mesh and strain; the expansion's bar |
| Debye temperature of the hot limit, from the mean square frequency (K) | 739 | not calculated | nothing |

Linear expansion of S518 at 300 K, to first order (10⁻⁶/K)
| Run | Along a | Along b | Along c | Least principal value | Middle | Greatest |
| --- | --- | --- | --- | --- | --- | --- |
| Main | 54.6 | 9.4 | 17.8 | −6.5 | 20.4 | 70.4 |
| Repeated with other settings | 51.7 | 17.4 | 9.9 | 4.9 | 17.1 | 59.9 |

Against temperature
| T (K) | Volume expansion, first order (10⁻⁶/K) | Volume expansion, quasi-harmonic over volume (10⁻⁶/K) | Cp, first order (J/(g K)) | Bulk modulus, quasi-harmonic over volume (GPa) |
| --- | --- | --- | --- | --- |
| 100 | 59.8 | 63.5 | 0.259 | 21.0 |
| 200 | 78.0 | 80.6 | 0.402 | 20.3 |
| 300 | 84.4 | 85.9 | 0.478 | 19.7 |
| 400 | 87.3 | 87.2 | 0.522 | 19.1 |

Sources of the error bar on the first-order volume expansion of S518, added in quadrature
| Source | Arithmetic | Change (10⁻⁶/K) |
| --- | --- | --- |
| supercell, mesh and strain | 81.85 − 84.39 | −2.54 |
| the two theories | 85.87 − 84.39 | 1.48 |

Limits and warnings
No bar covers anharmonicity beyond the quasi-harmonic level or the functional's error.
The potential has no spins, so magnetic order, its heat capacity and its coupling to the lattice are left out.
In S518 62% of the rms force at 300 K isn't harmonic, so its values at that temperature and above are rough.
No separate long-range electric term is added to the phonons, so the splitting of longitudinal from transverse optical modes is missing at Γ and rough near it.
Values above room temperature assume that the phase survives.

Wall time and hardware
The relaxation and the phonons at rest, under strain and at each volume, with their tests, in the learned potential, for S518 (50 atoms in the cell): 150 s on one H100 and 20 CPU cores, both shared with up to five other calculations.
